# Searches of neighbouring compositions: Er3Bi8Sb

DFT here is VASP in r²SCAN+rVV10. “The potential” is a learned interatomic potential.

ErBi2, as DFT relaxed it:
Pnma; a 7.803, b 4.207, c 10.636, α 90.0, β 90.0, γ 90.0
Er 4c 0.767 0.250 0.156
Bi 4c 0.366 0.250 0.052
Bi 4c 0.423 0.250 0.663
Er has 11 neighbours at 3.20–4.21 Å; Bi has 7 or 8 neighbours at 3.16–3.60 Å.

The relaxation of ErBi2 on the coarser k-mesh, printed by the script:
step   energy/eV  volume/Å³  force/(eV/Å)  pressure/GPa  cycles
   1  -605.06395    347.338        0.1164         0.436      10
   2  -605.06169    354.329        0.1141        -0.753      21
   3  -605.09691    349.998        0.0573        -0.091      13
   4  -605.10224    350.025        0.0234         -0.06      12
   5  -605.10761     349.65        0.0132        -0.026      11
   6  -605.10758    349.226        0.0156         0.052      13
   7  -605.10839    349.164        0.0182         0.034      13

VASP's OSZICAR for ErBi2, on the final 8×5×3 k-mesh:
       N       E                     dE             d eps       ncg     rms          rms(c)
DAV:   1    -0.605069584082E+03   -0.60507E+03   -0.37689E+00  9240   0.177E+01    0.210E+00
DAV:   2    -0.605101111744E+03   -0.31528E-01   -0.49075E-01 12416   0.620E+00    0.159E+00
DAV:   3    -0.605108023438E+03   -0.69117E-02   -0.44431E-02 12088   0.156E+00    0.928E-01
DAV:   4    -0.605111483031E+03   -0.34596E-02   -0.11179E-02 10720   0.821E-01    0.804E-02
DAV:   5    -0.605111570869E+03   -0.87838E-04   -0.18672E-03 12000   0.376E-01    0.654E-02
DAV:   6    -0.605111626656E+03   -0.55788E-04   -0.40703E-04 11624   0.122E-01    0.224E-02
DAV:   7    -0.605111628365E+03   -0.17089E-05   -0.76379E-05  6816   0.734E-02    0.108E-02
DAV:   8    -0.605111621076E+03    0.72891E-05   -0.22374E-05  6120   0.341E-02    0.480E-03
DAV:   9    -0.605111619698E+03    0.13784E-05   -0.65699E-06  5464   0.307E-02
   1 F= -.60511162E+03 E0= -.60509693E+03  d E =-.293745E-01

ErBi3, as DFT relaxed it:
P1; a 4.482, b 4.518, c 24.058, α 86.6, β 88.3, γ 88.8
Er 0.893 0.607 0.651
Er 0.351 0.050 0.860
Er 0.105 0.137 0.225
Er 0.645 0.695 0.017
Bi 0.240 0.980 0.359
Bi 0.601 0.196 0.122
Bi 0.596 0.632 0.255
Bi 0.396 0.549 0.754
Bi 0.894 0.050 0.755
Bi 0.143 0.209 0.989
Bi 0.761 0.763 0.517
Bi 0.241 0.209 0.492
Bi 0.402 0.112 0.622
Bi 0.760 0.535 0.385
Bi 0.854 0.535 0.887
Bi 0.102 0.695 0.122
Er has 9 or 10 neighbours at 3.18–4.24 Å; Bi has 5 to 8 neighbours at 3.00–3.55 Å.

The relaxation of ErBi3 on the coarser k-mesh, printed by the script:
step   energy/eV  volume/Å³  force/(eV/Å)  pressure/GPa  cycles
   1  -835.86239    478.759        0.2643         0.701      18
   2  -835.90151    488.396        0.1998        -0.256      14
   3  -835.85862    483.787        0.4155         0.558      16
   4   -835.9018    486.776        0.2707         0.167      13
   5  -835.93662    487.388        0.0828        -0.062      14
   6  -835.94107     487.27         0.136         0.057      13
   7  -835.94712    487.353        0.0699         0.016      13
   8  -835.95148    487.799         0.094        -0.021      14
   9  -835.95673    487.855        0.0839        -0.092      14
  10  -835.95576    487.278        0.1186        -0.039      16
  11  -835.96245    485.875          0.16         0.104      15
  12    -835.977    486.278        0.1169         0.034      13
  13  -835.98301    486.082        0.1174          0.02      14
  14   -835.9889    486.468         0.067        -0.017      14
  15  -836.00118      486.1         0.123        -0.016      14
  16  -836.00563    486.011        0.1201          0.04      13
  17  -835.99809     486.32        0.1395        -0.003      13
  18  -836.01593    485.843        0.0612        -0.033      14
  19   -836.0203    485.778        0.0635          0.01      14
  20  -836.02162    485.907        0.0678        -0.014      15
  21  -836.02249    485.801        0.0513         0.028      13
  22   -836.0232    485.784        0.0299         0.002      14
  23  -836.02422    485.926        0.0115        -0.031      16

VASP's OSZICAR for ErBi3, on the final 8×7×2 k-mesh:
       N       E                     dE             d eps       ncg     rms          rms(c)
DAV:   1    -0.107476896364E+04   -0.10748E+04   -0.14682E+02 32720   0.186E+02    0.433E+01
DAV:   2    -0.174120961115E+04   -0.66644E+03   -0.10628E+04 32456   0.238E+02    0.720E+02
DAV:   3    -0.174228906797E+04   -0.10795E+01   -0.27781E+03 31384   0.291E+02    0.149E+02
DAV:   4    -0.675814922190E+03    0.10665E+04   -0.11283E+03 30648   0.264E+02    0.428E+01
DAV:   5    -0.719268215188E+03   -0.43453E+02   -0.12456E+03 31968   0.127E+02    0.421E+01
DAV:   6    -0.817801914104E+03   -0.98534E+02   -0.80788E+02 31880   0.108E+02    0.145E+01
DAV:   7    -0.838935453164E+03   -0.21134E+02   -0.25818E+02 31616   0.647E+01    0.117E+01
DAV:   8    -0.838729961009E+03    0.20549E+00   -0.52949E+01 32016   0.313E+01    0.101E+01
DAV:   9    -0.838077494606E+03    0.65247E+00   -0.14683E+01 31416   0.183E+01    0.872E+00
DAV:  10    -0.837742806329E+03    0.33469E+00   -0.39159E+00 29496   0.777E+00    0.789E+00
DAV:  11    -0.837172521807E+03    0.57028E+00   -0.10800E+00 30808   0.677E+00    0.680E+00
DAV:  12    -0.836501797976E+03    0.67072E+00   -0.10455E+00 30824   0.752E+00    0.535E+00
DAV:  13    -0.836264764618E+03    0.23703E+00   -0.20727E+00 30504   0.863E+00    0.440E+00
DAV:  14    -0.836242969809E+03    0.21795E-01   -0.46901E-01 30816   0.340E+00    0.428E+00
DAV:  15    -0.836250560208E+03   -0.75904E-02   -0.34817E-02 31344   0.949E-01    0.433E+00
DAV:  16    -0.836281968472E+03   -0.31408E-01   -0.15441E-02 30352   0.707E-01    0.444E+00
DAV:  17    -0.836197773470E+03    0.84195E-01   -0.12932E-01 26080   0.315E+00    0.381E+00
DAV:  18    -0.836178730345E+03    0.19043E-01   -0.84913E-02 29200   0.287E+00    0.377E+00
DAV:  19    -0.836169505309E+03    0.92250E-02   -0.28710E-02 31416   0.107E+00    0.375E+00
DAV:  20    -0.836168799491E+03    0.70582E-03   -0.28535E-03 29640   0.354E-01    0.376E+00
DAV:  21    -0.836168488035E+03    0.31146E-03   -0.34972E-04 27552   0.142E-01    0.376E+00
DAV:  22    -0.836168624866E+03   -0.13683E-03   -0.43457E-05 19320   0.424E-02    0.376E+00
DAV:  23    -0.836166889311E+03    0.17356E-02   -0.50679E-04 28520   0.208E-01    0.378E+00
DAV:  24    -0.836162960124E+03    0.39292E-02   -0.15805E-01 29104   0.302E+00    0.528E+00
DAV:  25    -0.836131869802E+03    0.31090E-01   -0.63082E-02 27880   0.224E+00    0.520E+00
DAV:  26    -0.836120163427E+03    0.11706E-01   -0.14714E-02 30132   0.905E-01    0.496E+00
DAV:  27    -0.836110812557E+03    0.93509E-02   -0.50350E-03 29864   0.428E-01    0.462E+00
DAV:  28    -0.836096672675E+03    0.14140E-01   -0.55108E-03 30354   0.608E-01    0.420E+00
DAV:  29    -0.836077939627E+03    0.18733E-01   -0.15747E-02 29600   0.108E+00    0.350E+00
DAV:  30    -0.836065888276E+03    0.12051E-01   -0.19155E-02 31960   0.886E-01    0.287E+00
DAV:  31    -0.836058627304E+03    0.72610E-02   -0.49612E-03 30736   0.667E-01    0.258E+00
DAV:  32    -0.836053715138E+03    0.49122E-02   -0.14266E-02 31088   0.862E-01    0.230E+00
DAV:  33    -0.836051409635E+03    0.23055E-02   -0.58140E-03 31536   0.654E-01    0.215E+00
DAV:  34    -0.836051845997E+03   -0.43636E-03   -0.15218E-03 30992   0.324E-01    0.207E+00
DAV:  35    -0.836051777805E+03    0.68192E-04   -0.14385E-04 26136   0.102E-01    0.205E+00
DAV:  36    -0.836051495581E+03    0.28222E-03   -0.97529E-05 23744   0.764E-02    0.201E+00
DAV:  37    -0.836050240252E+03    0.12553E-02   -0.43837E-04 32272   0.272E-01    0.185E+00
DAV:  38    -0.836049550846E+03    0.68941E-03   -0.10871E-03 31200   0.293E-01    0.176E+00
DAV:  39    -0.836049506712E+03    0.44134E-04   -0.23924E-04 29136   0.102E-01    0.174E+00
DAV:  40    -0.836049161022E+03    0.34569E-03   -0.57307E-05 18768   0.677E-02    0.164E+00
DAV:  41    -0.836048068846E+03    0.10922E-02   -0.58270E-04 24240   0.237E-01    0.142E+00
DAV:  42    -0.836047888233E+03    0.18061E-03   -0.37024E-04 27216   0.121E-01    0.133E+00
DAV:  43    -0.836047854730E+03    0.33504E-04   -0.73618E-05 24240   0.529E-02    0.129E+00
DAV:  44    -0.836047707477E+03    0.14725E-03   -0.63170E-05 17688   0.101E-01    0.121E+00
DAV:  45    -0.836047395986E+03    0.31149E-03   -0.30925E-04 22920   0.217E-01    0.103E+00
DAV:  46    -0.836047315156E+03    0.80830E-04   -0.31785E-04 26224   0.125E-01    0.917E-01
DAV:  47    -0.836049187043E+03   -0.18719E-02   -0.10087E-02 27496   0.119E+00    0.597E-01
DAV:  48    -0.836049173112E+03    0.13931E-04   -0.39187E-03 26876   0.386E-01    0.632E-01
DAV:  49    -0.836048187169E+03    0.98594E-03   -0.92211E-04 28160   0.390E-01    0.600E-01
DAV:  50    -0.836047281878E+03    0.90529E-03   -0.18164E-03 30204   0.335E-01    0.505E-01
DAV:  51    -0.836047192036E+03    0.89842E-04   -0.98136E-04 25848   0.211E-01    0.352E-01
DAV:  52    -0.836047120366E+03    0.71670E-04   -0.37799E-04 30128   0.149E-01    0.224E-01
DAV:  53    -0.836047108458E+03    0.11908E-04   -0.85327E-05 24056   0.656E-02    0.205E-01
DAV:  54    -0.836047063099E+03    0.45359E-04   -0.24919E-04 24888   0.145E-01    0.107E-01
DAV:  55    -0.836047075320E+03   -0.12221E-04   -0.14602E-04 28760   0.891E-02    0.885E-02
DAV:  56    -0.836047071001E+03    0.43192E-05   -0.21162E-05 16632   0.589E-02
   1 F= -.83604707E+03 E0= -.83603629E+03  d E =-.215576E-01

Er3Bi5Sb, as DFT relaxed it:
P21/m; a 10.098, b 4.225, c 12.732, α 90.0, β 99.5, γ 90.0
Er 2e 0.618 0.250 0.825
Er 2e 0.755 0.250 0.548
Er 2e 0.008 0.250 0.807
Bi 2e 0.654 0.250 0.264
Bi 2e 0.875 0.250 0.017
Bi 2e 0.451 0.250 0.590
Bi 2e 0.080 0.250 0.573
Bi 2e 0.373 0.250 0.974
Sb 2e 0.206 0.250 0.271
Er has 10 or 13 neighbours at 3.07–4.22 Å; Bi has 6 to 8 neighbours at 3.09–3.93 Å; Sb has 6 neighbours at 3.07–3.14 Å.

The relaxation of Er3Bi5Sb on the coarser k-mesh, printed by the script:
step   energy/eV  volume/Å³  force/(eV/Å)  pressure/GPa  cycles
   1  -843.48929    518.827        0.1693         0.635      13
   2  -843.49424     529.27        0.1786        -0.585      25
   3  -843.52296    524.938        0.0554         0.003      12
   4  -843.52926    524.919         0.032         0.092      11
   5   -843.5436    526.577        0.0721         0.125      13
   6  -843.54835    530.079        0.2546         0.392      15
   7  -843.58353    530.933        0.1174         0.089      13
   8  -843.57425    536.711        0.4473         0.238      15
   9    -843.614    534.037        0.0795         0.027      13
  10  -843.62373     536.91         0.132         0.045      13
  11  -843.62827    535.875        0.0395         0.035      11
  12  -843.62909    535.768        0.0119         0.018      13

VASP's OSZICAR for Er3Bi5Sb, on the final 8×4×3 k-mesh:
       N       E                     dE             d eps       ncg     rms          rms(c)
DAV:   1    -0.843546398528E+03   -0.84355E+03   -0.50784E+00 17504   0.195E+01    0.230E+00
DAV:   2    -0.843594131669E+03   -0.47733E-01   -0.68198E-01 19808   0.867E+00    0.176E+00
DAV:   3    -0.843612714002E+03   -0.18582E-01   -0.17586E-01 20112   0.376E+00    0.120E+00
DAV:   4    -0.843619906779E+03   -0.71928E-02   -0.35913E-02 20784   0.163E+00    0.189E-01
DAV:   5    -0.843620952623E+03   -0.10458E-02   -0.81721E-03 18832   0.902E-01    0.615E-02
DAV:   6    -0.843621260143E+03   -0.30752E-03   -0.30479E-03 20560   0.462E-01    0.323E-02
DAV:   7    -0.843621358751E+03   -0.98608E-04   -0.10137E-03 17704   0.275E-01    0.187E-02
DAV:   8    -0.843621407584E+03   -0.48832E-04   -0.59930E-04 11432   0.179E-01    0.121E-02
DAV:   9    -0.843621417399E+03   -0.98153E-05   -0.16754E-04 10136   0.105E-01    0.747E-03
DAV:  10    -0.843621417888E+03   -0.48885E-06   -0.77380E-05  9856   0.771E-02    0.336E-03
DAV:  11    -0.843621417798E+03    0.89494E-07   -0.30627E-05  9396   0.544E-02
   1 F= -.84362142E+03 E0= -.84360908E+03  d E =-.246724E-01

Er3Bi10Sb, as DFT relaxed it:
Pm; a 4.555, b 4.487, c 44.472, α 90.0, β 90.1, γ 90.0
Er 1a 0.287 0.000 0.510
Er 1b 0.749 0.500 0.852
Er 1a 0.261 0.000 0.786
Er 1b 0.762 0.500 0.716
Er 1a 0.262 0.000 0.648
Er 1b 0.762 0.500 0.580
Bi 1a 0.138 0.000 0.439
Bi 1b 0.637 0.500 0.363
Bi 1a 0.133 0.000 0.294
Bi 1a 0.070 0.000 0.224
Bi 1b 0.603 0.500 0.141
Bi 1a 0.095 0.000 0.080
Bi 1b 0.894 0.500 0.994
Bi 1b 0.583 0.500 0.435
Bi 1a 0.080 0.000 0.368
Bi 1b 0.575 0.500 0.288
Bi 1b 0.630 0.500 0.217
Bi 1a 0.158 0.000 0.149
Bi 1b 0.656 0.500 0.070
Bi 1a 0.335 0.000 0.003
Bi 1b 0.840 0.500 0.925
Bi 1a 0.262 0.000 0.717
Bi 1a 0.261 0.000 0.579
Bi 1b 0.783 0.500 0.509
Bi 1a 0.392 0.000 0.933
Bi 1a 0.253 0.000 0.856
Sb 1b 0.762 0.500 0.648
Sb 1b 0.763 0.500 0.785
Er has 6 neighbours at 2.98–3.28 Å; Bi has 5 or 6 neighbours at 3.02–3.59 Å; Sb has 6 neighbours at 2.98–3.20 Å.

The relaxation of Er3Bi10Sb on the coarser k-mesh, printed by the script:
step    energy/eV  volume/Å³  force/(eV/Å)  pressure/GPa  cycles
   1  -1421.77697     886.75         0.343         0.501      16
   2  -1421.88873    904.595        0.3364        -0.419      16
   3  -1421.96394    902.519         0.336          0.27      16
   4  -1422.00421    904.043          0.31         0.255      15
   5  -1422.03181    910.959        0.3047        -0.215      17
   6  -1422.06565    908.808        0.2049        -0.144      15
   7  -1422.06566    908.808        0.2049        -0.138      31
   8  -1421.99567     890.75        0.2607         0.677      15
   9  -1422.07986    908.263        0.2321         0.013      17
  10  -1422.10851    906.657        0.1612         0.086      15
  11   -1422.1164    908.931        0.1783        -0.131      13
  12  -1422.12731    907.723        0.0555         -0.01      12
  13  -1422.12981    907.875        0.0505         0.028      12
  14   -1422.1314      908.8        0.0237        -0.031      12
  15  -1422.13202      908.8        0.0467        -0.091      34
  16  -1422.06842    890.743        0.0924         0.876      18
  17  -1422.13056    909.028        0.0674         0.008      26
  18  -1422.13308     908.84        0.0446          0.03      19
  19  -1422.11546    909.617         0.092        -0.025      16
  20  -1422.13271    908.959        0.0304         0.021      18

VASP's OSZICAR for Er3Bi10Sb, on the final 5×5×1 k-mesh:
       N       E                     dE             d eps       ncg     rms          rms(c)
DAV:   1    -0.142213285535E+04   -0.14221E+04   -0.16311E-03  7194   0.148E-01    0.280E-02
DAV:   2    -0.142213369785E+04   -0.84250E-03   -0.83405E-03  4524   0.990E-01    0.751E-02
DAV:   3    -0.142213277702E+04    0.92083E-03   -0.59802E-03  4230   0.681E-01    0.217E-02
DAV:   4    -0.142213280359E+04   -0.26563E-04   -0.13432E-04  3948   0.130E-01    0.218E-02
DAV:   5    -0.142213279590E+04    0.76881E-05   -0.50785E-05  3636   0.729E-02
   1 F= -.14221328E+04 E0= -.14221326E+04  d E =-.416245E-03

ErBi, as DFT relaxed it:
Fm-3m; a 6.226, b 6.226, c 6.226, α 90.0, β 90.0, γ 90.0
Er 4b 0.500 0.000 0.000
Bi 4a 0.000 0.000 0.000
Er has 6 neighbours at 3.11 Å; Bi has 6 neighbours at 3.11 Å.

The relaxation of ErBi on the coarser k-mesh, printed by the script:
step  energy/eV  volume/Å³  force/(eV/Å)  pressure/GPa  cycles
   1  -93.66081     60.976             0         -0.65       9
   2  -93.66102     59.765             0         0.634       9
   3  -93.66211     60.336             0         0.011      11

VASP's OSZICAR for ErBi, on the final 9×9×9 k-mesh:
       N       E                     dE             d eps       ncg     rms          rms(c)
DAV:   1    -0.936851821207E+02   -0.93685E+02   -0.59092E-01  3648   0.973E+00    0.136E+00
DAV:   2    -0.936659201633E+02    0.19262E-01   -0.29724E-02  3200   0.236E+00    0.893E-01
DAV:   3    -0.936651382891E+02    0.78187E-03   -0.71413E-03  3664   0.778E-01    0.362E-01
DAV:   4    -0.936654285649E+02   -0.29028E-03   -0.10593E-03  3456   0.515E-01    0.399E-02
DAV:   5    -0.936654431608E+02   -0.14596E-04   -0.65494E-05  3504   0.112E-01    0.152E-02
DAV:   6    -0.936654403580E+02    0.28028E-05   -0.36038E-06  3360   0.192E-02    0.395E-03
DAV:   7    -0.936654392007E+02    0.11573E-05   -0.14559E-06  3360   0.163E-02    0.414E-03
DAV:   8    -0.936654386241E+02    0.57658E-06   -0.22425E-08  1792   0.197E-03
   1 F= -.93665439E+02 E0= -.93664491E+02  d E =-.189492E-02

Bi, as DFT relaxed it:
R-3m; a 4.528, b 4.528, c 12.037, α 90.0, β 90.0, γ 120.0
Bi 6c 0.000 0.000 0.767
Bi has 6 neighbours at 3.06–3.56 Å.

The relaxation of Bi on the coarser k-mesh, printed by the script:
step   energy/eV  volume/Å³  force/(eV/Å)  pressure/GPa  cycles
   1  -115.73897      73.71        0.0258         -0.84       9
   2  -115.74498     72.238        0.0727        -0.457       9
   3  -115.74702     70.928        0.0179         0.108       9
   4  -115.74729     71.253         0.003         0.017      10

VASP's OSZICAR for Bi, on the final 9×10×8 k-mesh:
       N       E                     dE             d eps       ncg     rms          rms(c)
DAV:   1    -0.115738957875E+03   -0.11574E+03   -0.39924E-01 30664   0.118E+01    0.359E-01
DAV:   2    -0.115739669736E+03   -0.71186E-03   -0.25602E-02 36060   0.219E+00    0.211E-01
DAV:   3    -0.115740140295E+03   -0.47056E-03   -0.30769E-03 35984   0.853E-01    0.762E-02
DAV:   4    -0.115740250332E+03   -0.11004E-03   -0.16896E-04 33220   0.203E-01    0.285E-02
DAV:   5    -0.115740265076E+03   -0.14745E-04   -0.33732E-05 32004   0.566E-02    0.408E-03
DAV:   6    -0.115740266153E+03   -0.10767E-05   -0.14826E-06 27898   0.131E-02    0.181E-03
DAV:   7    -0.115740266861E+03   -0.70761E-06   -0.26646E-07 17068   0.595E-03    0.585E-04
DAV:   8    -0.115740267071E+03   -0.20999E-06   -0.94704E-08 16560   0.618E-03
   1 F= -.11574027E+03 E0= -.11574004E+03  d E =-.450374E-03

The lowest states of the two searches for ErBi3, in the potential:
group  atoms  Å³/atom  meV/atom
P1        16    29.92       0.0
P1        16    29.94       0.0
P1        16    29.84      11.9
Pnma      16    29.88      11.9
Pnma      16    29.88      11.9
P1        16    29.82      12.0
Pnma      16    29.77      12.0
Pnma      16    29.76      12.0
P1        20    29.83      12.5
P1        16    30.16      12.6
P1        16    30.16      13.0
P1        16    29.95      14.9

The lowest of them:
P1; a 4.444, b 4.446, c 24.291, α 93.5, β 92.1, γ 90.2
Er 0.180 0.617 0.346
Er 0.653 0.059 0.141
Er 0.779 0.128 0.778
Er 0.300 0.685 0.983
Bi 0.832 0.032 0.644
Bi 0.300 0.171 0.879
Bi 0.270 0.619 0.745
Bi 0.653 0.573 0.244
Bi 0.155 0.073 0.244
Bi 0.810 0.199 0.012
Bi 0.294 0.712 0.479
Bi 0.819 0.186 0.509
Bi 0.685 0.126 0.378
Bi 0.342 0.556 0.615
Bi 0.144 0.545 0.112
Bi 0.799 0.672 0.879
Er has 9 neighbours at 3.19–3.42 Å; Bi has 5 to 8 neighbours at 3.06–3.42 Å.

The lowest states of the two searches for ErBi2, in the potential:
group  atoms  Å³/atom  meV/atom
Pnma      12    28.95       0.0
Pnma      12    28.95       0.0
Cmce      12    29.01      15.2
Cmce      12    29.01      15.2
C2/m       6    29.00      17.7
C2/m       6    29.00      17.7
P1        24    30.55      25.6
Pnnm      24    29.66      25.6
Pnnm      24    29.66      25.6
P6222      9    27.78      28.8
P6222      9    27.78      28.8
C2/m       6    28.38      36.7

The lowest of them:
Pnma; a 7.701, b 4.276, c 10.549, α 90.0, β 90.0, γ 90.0
Er 4c 0.276 0.250 0.651
Bi 4c 0.866 0.250 0.552
Bi 4c 0.919 0.250 0.171
Er has 11 neighbours at 3.19–4.28 Å; Bi has 7 or 8 neighbours at 3.17–3.57 Å.

The lowest states of the two searches for Er3Bi7Sb2, in the potential:
group  atoms  Å³/atom  meV/atom
P1        24    31.37       0.0
P21       24    28.87       0.0
P1        24    28.86       0.2
P1        24    30.79       0.9
P1        24    30.77       0.9
Cm        24    30.93       2.1
P1        24    30.95       2.2
Pm        24    30.85       2.6
P1        24    28.96       3.9
P1        24    28.96       4.5
P1        24    28.96       4.6
P1        24    28.96       4.6

The lowest of them:
P1; a 4.327, b 8.682, c 20.042, α 89.7, β 90.0, γ 90.0
Er 0.550 0.285 0.000
Er 0.050 0.025 0.154
Er 0.050 0.523 0.844
Er 0.550 0.777 0.998
Er 0.050 0.517 0.146
Er 0.050 0.027 0.848
Bi 0.550 0.779 0.840
Bi 0.551 0.687 0.492
Bi 0.052 0.484 0.559
Bi 0.037 0.191 0.301
Bi 0.543 0.422 0.701
Bi 0.042 0.687 0.694
Bi 0.541 0.452 0.376
Bi 0.050 0.031 0.000
Bi 0.551 0.188 0.502
Bi 0.053 0.986 0.435
Bi 0.040 0.624 0.297
Bi 0.544 0.950 0.618
Bi 0.044 0.123 0.694
Bi 0.539 0.924 0.295
Sb 0.550 0.275 0.152
Sb 0.050 0.532 0.995
Sb 0.550 0.274 0.845
Sb 0.550 0.771 0.151
Er has 6 or 8 neighbours at 3.02–4.17 Å; Bi has 3 to 9 neighbours at 3.05–3.72 Å; Sb has 5 or 6 neighbours at 3.02–3.18 Å.

The lowest states of the two searches for Er6Bi17Sb, in the potential:
group  atoms  Å³/atom  meV/atom
P1        24    29.60       0.0
P1        24    29.60       0.0
Pm        24    29.54       0.1
P1        24    29.61       0.1
P1        24    29.59       0.1
Pm        24    29.54       0.1
P1        24    29.54       0.1
P1        24    29.54       0.2
P1        48    29.67       2.6
P1        24    29.93       2.7
P1        48    29.59       2.8
P1        48    29.66       2.8

The lowest of them:
P1; a 4.413, b 12.109, c 13.299, α 88.7, β 89.9, γ 89.4
Er 0.305 0.015 0.144
Er 0.793 0.419 0.304
Er 0.305 0.015 0.816
Er 0.793 0.414 0.972
Er 0.306 0.013 0.480
Er 0.793 0.419 0.639
Bi 0.801 0.216 0.138
Bi 0.291 0.483 0.136
Bi 0.230 0.746 0.156
Bi 0.808 0.949 0.314
Bi 0.717 0.687 0.313
Bi 0.301 0.216 0.307
Bi 0.801 0.216 0.813
Bi 0.291 0.483 0.804
Bi 0.231 0.746 0.824
Bi 0.808 0.947 0.981
Bi 0.718 0.683 0.981
Bi 0.801 0.216 0.476
Bi 0.291 0.483 0.470
Bi 0.229 0.745 0.490
Bi 0.808 0.949 0.649
Bi 0.716 0.687 0.648
Bi 0.301 0.216 0.644
Sb 0.301 0.215 0.976
Er has 9 neighbours at 3.20–3.35 Å; Bi has 5 to 8 neighbours at 3.07–3.36 Å; Sb has 8 neighbours at 3.09–3.28 Å.

The lowest states of the two searches for Er3Bi4Sb, in the potential:
group  atoms  Å³/atom  meV/atom
R3m        8    30.03       0.0
R3m        8    30.03       0.0
Pc        16    30.04       2.5
Pc        16    30.04       2.5
Cmc21     16    30.04       4.7
Cmc21     16    30.04       4.7
P1        32    30.05       4.8
P1        24    30.07       6.3
P1        24    30.06       6.8
P1        24    30.06       6.8
P1        24    30.06       6.8
P1        24    30.06       6.8

The lowest of them:
R3m; a 8.795, b 8.795, c 10.758, α 90.0, β 90.0, γ 120.0
Er 9b 0.663 0.831 0.468
Bi 9b 0.856 0.144 0.278
Bi 3a 0.000 0.000 0.042
Sb 3a 0.000 0.000 0.632
Er has 7 neighbours at 3.10–3.61 Å; Bi has 5 or 9 neighbours at 3.07–3.61 Å; Sb has 6 neighbours at 3.10–3.12 Å.

The lowest states of the two searches for Er3Bi5Sb, in the potential:
group  atoms  Å³/atom  meV/atom
P21/m     18    28.82       0.0
P21/m     18    28.82       0.0
Pm        18    28.71       8.6
Pm        18    28.71      10.1
Cm        18    29.01      11.9
C2/m      18    29.09      13.2
Pm        18    28.65      15.6
Pm        18    28.65      17.0
Pm        18    28.53      19.9
Cm        18    28.85      20.2
P-1       18    28.62      23.6
P-1       18    28.63      24.0

The lowest of them:
P21/m; a 9.809, b 4.145, c 12.957, α 90.0, β 100.0, γ 90.0
Er 2e 0.609 0.750 0.816
Er 2e 0.760 0.750 0.555
Er 2e 0.039 0.750 0.806
Bi 2e 0.680 0.750 0.253
Bi 2e 0.877 0.750 0.006
Bi 2e 0.448 0.750 0.581
Bi 2e 0.088 0.750 0.575
Bi 2e 0.371 0.750 0.982
Sb 2e 0.196 0.750 0.266
Er has 12 or 13 neighbours at 3.09–4.25 Å; Bi has 6 to 11 neighbours at 3.11–3.85 Å; Sb has 6 neighbours at 3.09–3.13 Å.

The lowest states of the two searches for Er3Bi6Sb, in the potential:
group  atoms  Å³/atom  meV/atom
P1        20    28.96       0.0
P1        20    28.96       0.9
P1        20    28.95       0.9
P1        20    28.96       1.5
P1        20    28.96       1.7
P1        20    28.95       2.1
P1        20    28.95       2.1
P1        20    28.95       2.1
P1        20    28.95       2.1
P1        20    28.95       2.2
P1        10    29.02       2.6
P1        20    28.95       2.7

The lowest of them:
P1; a 4.418, b 8.893, c 15.213, α 103.2, β 95.2, γ 90.3
Er 0.117 0.806 0.372
Er 0.878 0.234 0.629
Er 0.489 0.413 0.031
Er 0.115 0.306 0.371
Er 0.873 0.758 0.629
Er 0.490 0.913 0.032
Bi 0.630 0.572 0.418
Bi 0.540 0.227 0.200
Bi 0.971 0.145 0.983
Bi 0.039 0.477 0.200
Bi 0.003 0.559 0.780
Bi 0.484 0.316 0.809
Bi 0.368 0.479 0.581
Bi 0.622 0.071 0.418
Bi 0.541 0.727 0.201
Bi 0.973 0.646 0.985
Bi 0.038 0.978 0.201
Bi 0.484 0.829 0.810
Sb 0.364 0.979 0.577
Sb 0.010 0.059 0.783
Er has 9 to 11 neighbours at 3.10–4.25 Å; Bi has 5 to 8 neighbours at 2.99–3.62 Å; Sb has 6 or 7 neighbours at 2.99–3.25 Å.

The lowest states of the two searches for Er3Bi10Sb, in the potential:
group  atoms  Å³/atom  meV/atom
P1        28    31.67       0.0
P1        28    31.73       2.1
P1        28    31.60       5.4
P1        28    31.63       5.4
P1        28    32.11       6.4
P1        28    31.73       7.0
P1        14    30.11      24.4
P1        14    30.30      25.2
P1        14    30.14      25.3
P1        14    30.18      26.4
P1        14    30.08      26.4
P1        14    30.19      26.6

The lowest of them:
P1; a 4.431, b 4.464, c 44.839, α 91.0, β 90.0, γ 90.0
Er 0.022 0.302 0.488
Er 0.520 0.715 0.149
Er 0.020 0.237 0.215
Er 0.520 0.750 0.284
Er 0.020 0.262 0.351
Er 0.521 0.776 0.419
Bi 0.022 0.077 0.555
Bi 0.526 0.629 0.639
Bi 0.031 0.117 0.701
Bi 0.035 0.087 0.773
Bi 0.534 0.628 0.863
Bi 0.036 0.135 0.919
Bi 0.520 0.886 0.008
Bi 0.523 0.545 0.568
Bi 0.026 0.092 0.627
Bi 0.533 0.580 0.716
Bi 0.535 0.628 0.787
Bi 0.033 0.158 0.848
Bi 0.534 0.677 0.935
Bi 0.021 0.348 0.996
Bi 0.526 0.892 0.080
Bi 0.020 0.250 0.283
Bi 0.021 0.275 0.420
Bi 0.522 0.799 0.491
Bi 0.024 0.423 0.067
Bi 0.020 0.217 0.144
Sb 0.520 0.762 0.352
Sb 0.520 0.738 0.216
Er has 6 neighbours at 2.99–3.24 Å; Bi has 5 or 6 neighbours at 3.04–3.66 Å; Sb has 6 neighbours at 2.99–3.15 Å.
